# Thermal expansion and heat capacity: LiInAgAuI6, polymorph S101

The nominal charges in LiInAgAuI6 are Li +1, In +3, Ag +1, Au +1 and I -1.

Thermal expansion and heat capacity of polymorph S101, from harmonic phonons in the learned potential
| At 300 K | Value | Error bar | The bar covers |
| --- | --- | --- | --- |
| Volume expansion, first order (10⁻⁶/K) | 106.0 | ±42.1 | supercell, mesh and strain; the two theories |
| Volume expansion, quasi-harmonic over volume (10⁻⁶/K) | 148.1 | ±43.5 | the two theories; the fit's range |
| Grüneisen parameter, αBV/Cv | 1.19 | ±0.47 | supercell, mesh and strain; the two theories |
| Cp (J/(K mol of atoms)) | 25.21 | ±0.83 | supercell, mesh and strain; the expansion's bar |
| Vibrational entropy (J/(K mol of atoms)) | 52.31 | ±0.01 | supercell, mesh and strain |
| Static bulk modulus (GPa) | 12.4 | ±0.1 | supercell, mesh and strain |
| Bulk modulus, quasi-harmonic over volume (GPa) | 8.6 | ±0.5 | the fit's range |
| Cp (J/(g K)) | 0.212 | ±0.007 | supercell, mesh and strain; the expansion's bar |
| Debye temperature of the hot limit, from the mean square frequency (K) | 242 | not calculated | nothing |

Linear expansion of S101 at 300 K, to first order (10⁻⁶/K)
| Run | Along a | Along b | Along c | Least principal value | Middle | Greatest |
| --- | --- | --- | --- | --- | --- | --- |
| Main | 23.8 | 58.0 | 36.8 | 12.7 | 28.9 | 64.4 |
| Repeated with other settings | 12.3 | 64.2 | 39.6 | 4.4 | 31.1 | 70.7 |

Against temperature
| T (K) | Volume expansion, first order (10⁻⁶/K) | Volume expansion, quasi-harmonic over volume (10⁻⁶/K) | Cp, first order (J/(g K)) | Bulk modulus, quasi-harmonic over volume (GPa) |
| --- | --- | --- | --- | --- |
| 100 | 95.0 | 102.7 | 0.172 | 11.1 |
| 200 | 103.6 | 125.6 | 0.202 | 9.9 |
| 300 | 106.0 | 148.1 | 0.212 | 8.6 |
| 400 | 107.0 | none | 0.218 | none |

Sources of the error bar on the first-order volume expansion of S101, added in quadrature
| Source | Arithmetic | Change (10⁻⁶/K) |
| --- | --- | --- |
| supercell, mesh and strain | 106.19 − 106.02 | 0.17 |
| the two theories | 148.11 − 106.02 | 42.09 |

Limits and warnings
No bar covers anharmonicity beyond the quasi-harmonic level or the functional's error.
In S101 77% of the rms force at 600 K isn't harmonic, so its values at that temperature and above are rough.
For Ag in S101 66% of the rms force isn't harmonic at 300 K, so that element's motion is rough from there.
No separate long-range electric term is added to the phonons, so the splitting of longitudinal from transverse optical modes is missing at Γ and rough near it.
Values above room temperature assume that the phase survives.

Wall time and hardware
The relaxation and the phonons at rest, under strain and at each volume, with their tests, in the learned potential, for S101 (20 atoms in the cell): 5 s on one H100 and 20 CPU cores, both shared with up to five other calculations.
